# Excerpts of the DFT runs: Al3Co2Cu9B2P2Cl36

Calculated with VASP (r²SCAN+rVV10).

The nominal charges in Al3Co2Cu9B2P2Cl36 are Al +3, Co +3, Cu +1, B +3, P +3 and Cl -1.

VASP, the last line of OSZICAR for every state that had DFT:
polymorph F1, state F1-1, 54 atoms: 1 F= -.43785843E+03 E0= -.43785843E+03  d E =-.231271E-70  mag=     6.0000
    E0 / atoms = -437.85843 / 54 = -8.10849 eV
polymorph F1, state F1-2, 54 atoms: 1 F= -.43784734E+03 E0= -.43784734E+03  d E =-.600205E-38  mag=     6.0006
    E0 / atoms = -437.84734 / 54 = -8.10828 eV
polymorph F2, state F2-1, 54 atoms: 1 F= -.43775747E+03 E0= -.43775747E+03  d E =-.249965E-18  mag=     6.0005
    E0 / atoms = -437.75747 / 54 = -8.10662 eV
polymorph F1, state F1-13, 54 atoms: 1 F= -.43773430E+03 E0= -.43773430E+03  d E =-.273365E-46  mag=     6.0005
    E0 / atoms = -437.73430 / 54 = -8.10619 eV
polymorph F3, state F3-2, 54 atoms: 1 F= -.43762680E+03 E0= -.43762680E+03  d E =-.621955E-25  mag=     6.0016
    E0 / atoms = -437.62680 / 54 = -8.10420 eV
polymorph F3, state F3-1, 54 atoms: 1 F= -.43760715E+03 E0= -.43760715E+03  d E =-.820271E-38  mag=     6.0007
    E0 / atoms = -437.60715 / 54 = -8.10384 eV
polymorph S399, state S399, 54 atoms: 1 F= -.43760075E+03 E0= -.43760075E+03  d E =-.406358E-39  mag=     6.0000
    E0 / atoms = -437.60075 / 54 = -8.10372 eV
polymorph F1, state F1-30, 54 atoms: 1 F= -.43759597E+03 E0= -.43759597E+03  d E =-.309127E-10  mag=     5.9994
    E0 / atoms = -437.59597 / 54 = -8.10363 eV
polymorph S186, state S186, 54 atoms: 1 F= -.43758413E+03 E0= -.43758413E+03  d E =-.815994E-77  mag=     6.0009
    E0 / atoms = -437.58413 / 54 = -8.10341 eV
polymorph F3, state F3-8, 54 atoms: 1 F= -.43749300E+03 E0= -.43749300E+03  d E =-.152983E-56  mag=     6.0024
    E0 / atoms = -437.49300 / 54 = -8.10172 eV
polymorph F2, state F2-6, 54 atoms: 1 F= -.43745647E+03 E0= -.43745647E+03  d E =-.237613E-49  mag=     6.0003
    E0 / atoms = -437.45647 / 54 = -8.10105 eV
polymorph S166, state S166, 54 atoms: 1 F= -.43740780E+03 E0= -.43740780E+03  d E =-.190947E-54  mag=     5.9999
    E0 / atoms = -437.40780 / 54 = -8.10014 eV
polymorph S356, state S356, 54 atoms: 1 F= -.43731179E+03 E0= -.43731179E+03  d E =-.861890E-74  mag=     6.0007
    E0 / atoms = -437.31179 / 54 = -8.09837 eV
polymorph S647, state S647, 54 atoms: 1 F= -.43730458E+03 E0= -.43730458E+03  d E =-.111051E-33  mag=     5.9996
    E0 / atoms = -437.30458 / 54 = -8.09823 eV
polymorph S369, state S369, 54 atoms: 1 F= -.43725573E+03 E0= -.43725573E+03  d E =-.151503E-49  mag=     6.0015
    E0 / atoms = -437.25573 / 54 = -8.09733 eV
polymorph S2437, state S2437, 54 atoms: 1 F= -.43723435E+03 E0= -.43723350E+03  d E =-.169379E-02  mag=     7.9998
    E0 / atoms = -437.23350 / 54 = -8.09692 eV
polymorph F3, state F3-18, 54 atoms: 1 F= -.43722246E+03 E0= -.43722246E+03  d E =-.106095E-12  mag=     5.9994
    E0 / atoms = -437.22246 / 54 = -8.09671 eV
polymorph S2779, state S2779, 54 atoms: 1 F= -.43718758E+03 E0= -.43718731E+03  d E =-.539188E-03  mag=     7.9997
    E0 / atoms = -437.18731 / 54 = -8.09606 eV
polymorph S476, state S500, 54 atoms: 1 F= -.43715664E+03 E0= -.43715664E+03  d E =-.218918E-76  mag=     5.9985
    E0 / atoms = -437.15664 / 54 = -8.09549 eV
polymorph S476, state S476, 54 atoms: 1 F= -.43715550E+03 E0= -.43715550E+03  d E =-.343554E-64  mag=     5.9980
    E0 / atoms = -437.15550 / 54 = -8.09547 eV
polymorph S739, state S739, 54 atoms: 1 F= -.43713183E+03 E0= -.43713183E+03  d E =-.322545E-26  mag=     6.0005
    E0 / atoms = -437.13183 / 54 = -8.09503 eV
polymorph S844, state S844, 54 atoms: 1 F= -.43709908E+03 E0= -.43709908E+03  d E =-.167807E-21  mag=     5.9995
    E0 / atoms = -437.09908 / 54 = -8.09443 eV
polymorph S1177, state S1177, 54 atoms: 1 F= -.43664683E+03 E0= -.43664683E+03  d E =-.235647E-76  mag=     6.0016
    E0 / atoms = -436.64683 / 54 = -8.08605 eV
polymorph S1808, state S1808, 54 atoms: 1 F= -.43656334E+03 E0= -.43656334E+03  d E =-.295980E-54  mag=     5.9993
    E0 / atoms = -436.56334 / 54 = -8.08451 eV
polymorph S1978, state S1978, 54 atoms: 1 F= -.43655940E+03 E0= -.43655940E+03  d E =-.189955E-71  mag=     5.9995
    E0 / atoms = -436.55940 / 54 = -8.08443 eV
polymorph S2029, state S2029, 54 atoms: 1 F= -.43624819E+03 E0= -.43624819E+03  d E =-.417984E-20  mag=     6.0008
    E0 / atoms = -436.24819 / 54 = -8.07867 eV
polymorph S2641, state S2641, 54 atoms: 1 F= -.43587941E+03 E0= -.43587941E+03  d E =-.558953E-15  mag=     6.0011
    E0 / atoms = -435.87941 / 54 = -8.07184 eV
polymorph F1, state F1-SQS, 54 atoms: 1 F= -.43564175E+03 E0= -.43563890E+03  d E =-.569402E-02  mag=     7.9992
    E0 / atoms = -435.63890 / 54 = -8.06739 eV
The same for the competing phases that are in no reaction up to 1200 K:
ClCu (a lone molecule), 2 atoms: 1 F= -.14754156E+02 E0= -.14754156E+02  d E =-.369087E-16
    E0 / atoms = -14.75416 / 2 = -7.37708 eV
Cl2Co (a lone molecule), 3 atoms: 1 F= -.26312303E+02 E0= -.26312303E+02  d E =-.274850E-18  mag=     3.0000
    E0 / atoms = -26.31230 / 3 = -8.77077 eV

VASP's OSZICAR for state F2-1:
       N       E                     dE             d eps       ncg     rms          rms(c)
DAV:   1     0.473226538264E+04    0.47323E+04   -0.18502E+05 23624   0.148E+03
DAV:   2     0.382347240379E+03   -0.43499E+04   -0.39992E+04 27992   0.478E+02
DAV:   3    -0.458750122841E+03   -0.84110E+03   -0.78888E+03 34664   0.236E+02
DAV:   4    -0.557000480942E+03   -0.98250E+02   -0.95189E+02 35840   0.108E+02
DAV:   5    -0.565169747241E+03   -0.81693E+01   -0.79982E+01 35704   0.345E+01
DAV:   6    -0.566212577491E+03   -0.10428E+01   -0.10281E+01 35824   0.139E+01    0.459E+01
DAV:   7    -0.442724447740E+03    0.12349E+03   -0.12698E+02 34248   0.119E+02    0.647E+01
DAV:   8    -0.437864946863E+03    0.48595E+01   -0.49319E+01 32408   0.117E+02    0.310E+01
DAV:   9    -0.437981103094E+03   -0.11616E+00   -0.11298E+01 32392   0.257E+01    0.223E+01
DAV:  10    -0.437976067614E+03    0.50355E-02   -0.66852E+00 33440   0.402E+01    0.186E+01
DAV:  11    -0.437786093313E+03    0.18997E+00   -0.79258E+00 33168   0.245E+01    0.101E+01
DAV:  12    -0.437700226928E+03    0.85866E-01   -0.22879E+00 33584   0.150E+01    0.502E+00
DAV:  13    -0.437735082137E+03   -0.34855E-01   -0.63658E-01 34352   0.654E+00    0.323E+00
DAV:  14    -0.437776618644E+03   -0.41537E-01   -0.22476E-01 34888   0.349E+00    0.180E+00
DAV:  15    -0.437765834359E+03    0.10784E-01   -0.77974E-02 34032   0.344E+00    0.846E-01
DAV:  16    -0.437760381589E+03    0.54528E-02   -0.35121E-02 34448   0.106E+00    0.560E-01
DAV:  17    -0.437759702923E+03    0.67867E-03   -0.55740E-03 34848   0.907E-01    0.371E-01
DAV:  18    -0.437758464732E+03    0.12382E-02   -0.26918E-03 34144   0.554E-01    0.232E-01
DAV:  19    -0.437757390175E+03    0.10746E-02   -0.21902E-03 32880   0.533E-01    0.137E-01
DAV:  20    -0.437757301881E+03    0.88294E-04   -0.19967E-03 34024   0.301E-01    0.997E-02
DAV:  21    -0.437757364009E+03   -0.62128E-04   -0.91378E-04 34400   0.176E-01    0.764E-02
DAV:  22    -0.437757399106E+03   -0.35097E-04   -0.72106E-05 23864   0.106E-01    0.561E-02
DAV:  23    -0.437757443453E+03   -0.44347E-04   -0.97477E-05 24376   0.122E-01    0.360E-02
DAV:  24    -0.437757474048E+03   -0.30595E-04   -0.84261E-05 21816   0.847E-02    0.267E-02
DAV:  25    -0.437757493422E+03   -0.19374E-04   -0.33923E-05 17616   0.668E-02    0.200E-02
DAV:  26    -0.437757508537E+03   -0.15115E-04   -0.28017E-05 16512   0.505E-02
   1 F= -.43775751E+03 E0= -.43775751E+03  d E =-.192527E-63  mag=     6.0002

VASP's OUTCAR for state F2-1, positions and forces, with the atoms in the order B B Al Al Al P P Cl Cl Cl Cl Cl Cl Cl Cl Cl Cl Cl Cl Cl Cl Cl Cl Cl Cl Cl Cl Cl Cl Cl Cl Cl Cl Cl Cl Cl Cl Cl Cl Cl Cl Cl Cl Co Co Cu Cu Cu Cu Cu Cu Cu Cu Cu:
 POSITION                                       TOTAL-FORCE (eV/Angst)
 -----------------------------------------------------------------------------------
     10.06817      6.94962      5.23258        -0.001596     -0.002179     -0.002191
      5.81302      9.10297      3.88141        -0.001391      0.000690     -0.000927
     10.22452      9.60230      9.72208         0.000622      0.000150      0.000306
      7.94191      2.89422      7.30506        -0.001676      0.005743      0.001635
     16.96756     11.77331      8.40016        -0.006651     -0.003538     -0.001616
      3.33671      2.25231      0.93628        -0.001508     -0.003164      0.002496
     12.39588     10.89010      2.78009        -0.000689     -0.002148      0.000521
     13.95624      5.48500      2.12811        -0.001765     -0.001228     -0.003140
      3.78702      2.09796      2.91585        -0.000575      0.000001     -0.000544
      5.08989      1.61710      0.10010        -0.002109      0.001418     -0.000638
      2.05446      0.71275      0.69685         0.002068      0.003137     -0.001121
      9.69593     11.65340     10.04857         0.000273     -0.000617     -0.000756
      6.15169      5.26144      1.28811        -0.000434      0.000475     -0.000694
     11.83545      9.39957      8.29847        -0.000582      0.000830      0.002496
      8.54543      8.54525      8.86496        -0.000999     -0.000698      0.000325
      7.42632      4.95844      7.67869         0.003252     -0.001206     -0.000397
     12.98070     12.73880      9.17089        -0.000955     -0.001789      0.000152
      9.51314      2.74997      5.82417        -0.001539     -0.000080      0.000624
     10.70299     12.43317      6.50469         0.000338      0.000350     -0.001374
      9.71135      8.69554      5.47788         0.000366     -0.001663      0.000124
     10.65492      6.18147      6.84891         0.001322      0.000443      0.000308
     11.51769      6.85952      3.96296         0.003049     -0.002898      0.002083
      8.68753      5.96198      4.50634         0.003084      0.002315      0.002774
      7.41444      2.04871      3.00620        -0.001174     -0.002908     -0.000830
     13.01283     10.19394      4.49048         0.001399     -0.003380     -0.002400
     13.83387     10.81307      1.47621        -0.001182      0.001960     -0.000329
     10.89196      9.82054      2.16356         0.003289      0.000352     -0.000223
      9.59815      6.46133      0.93629        -0.000499     -0.003540     -0.001296
     10.93834      3.36336      2.49766         0.004275      0.004385      0.000439
     16.61091      7.59388      9.42704         0.005500      0.005406      0.009830
     13.13838      6.48561     10.12679         0.000508      0.000696      0.000059
     11.91671      3.14352      8.60817         0.001400      0.002027     -0.000938
     12.85318      7.70162      0.02098         0.000562      0.000621     -0.000986
     15.35735     10.55937      7.54753         0.002207      0.000258      0.006461
      7.25235     11.55835      7.05070        -0.001154      0.000478      0.000338
     14.12874      7.25870      6.07565        -0.011821     -0.001624     -0.005534
     15.41262      4.14830      8.53714        -0.002106      0.000891      0.004000
      5.23635      4.66416      4.78940        -0.000456     -0.001629     -0.002912
     13.24733      3.79904      5.35398        -0.003595      0.000736     -0.003410
     16.73929     10.81971      4.14583         0.001996     -0.001553      0.002594
      6.26992      8.37127      5.79006         0.013348      0.012806     -0.005447
      7.26393      8.77381      2.89204        -0.002020     -0.000437      0.002289
     15.71122      8.14353      3.28907         0.000350     -0.000850     -0.001682
     10.23545      4.36927      0.55505        -0.003567     -0.001657     -0.000948
     12.35763      4.76709      3.56122        -0.001749      0.000654      0.001329
      8.96925     12.72808      8.08548        -0.001489      0.000587      0.000569
      2.67664      4.16628      0.24205         0.001570      0.000864     -0.001303
     11.34746      4.01636      6.51521         0.001642      0.001531      0.000656
      6.58431      6.15379      5.83132        -0.006643      0.002797      0.008289
     13.72006     10.46833      9.17621         0.001150      0.001226     -0.001697
     13.74314      6.64859      8.08787         0.000478      0.000909      0.005236
     16.04785      7.51846      7.25252         0.005995     -0.009574     -0.010084
     15.18641      5.14272      6.58080        -0.002643     -0.004542     -0.003583
      4.71477      5.90933      2.99636         0.002522     -0.001833      0.001068
 -----------------------------------------------------------------------------------
    total drift:                                0.003735     -0.004809     -0.005164
